# Phonons of Sr3MnCl8 in DFT: Sr6Eu3Mn2CoCl24

Calculated with VASP (r²SCAN+rVV10) and phonopy.

## The displacements

| Run | Atom | Displacement (Å) | Energy above the undisplaced cell (meV) | Restoring force over displacement (eV/Å²) | Electronic steps |
| --- | --- | --- | --- | --- | --- |
| 1 | Cl 1 | 0.0019 −0.0104 −0.0170 | 1.15 | 5.619 | 23 |
| 2 | Cl 1 | 0.0130 0.0152 −0.0000 | 0.57 | 2.823 | 23 |
| 3 | Cl 1 | 0.0124 −0.0062 0.0144 | 0.40 | 3.228 | 26 |
| 4 | Cl 3 | 0.0019 −0.0104 −0.0170 | 0.81 | 2.963 | 22 |
| 5 | Cl 3 | 0.0130 0.0152 −0.0000 | 0.42 | 3.763 | 26 |
| 6 | Cl 3 | 0.0124 −0.0062 0.0144 | 0.71 | 3.368 | 23 |
| 7 | Cl 5 | 0.0019 −0.0104 −0.0170 | 0.36 | 2.799 | 26 |
| 8 | Cl 5 | 0.0130 0.0152 −0.0000 | 0.66 | 3.688 | 23 |
| 9 | Cl 5 | 0.0124 −0.0062 0.0144 | 0.94 | 4.242 | 24 |
| 10 | Cl 7 | 0.0019 −0.0104 −0.0170 | 0.51 | 2.924 | 27 |
| 11 | Cl 7 | 0.0130 0.0152 −0.0000 | 0.86 | 3.657 | 26 |
| 12 | Cl 7 | 0.0124 −0.0062 0.0144 | 0.46 | 2.931 | 26 |
| 13 | Cl 9 | 0.0019 −0.0104 −0.0170 | 0.53 | 3.845 | 27 |
| 14 | Cl 9 | 0.0130 0.0152 −0.0000 | 0.96 | 3.674 | 22 |
| 15 | Cl 9 | 0.0124 −0.0062 0.0144 | 0.66 | 3.539 | 22 |
| 16 | Cl 11 | 0.0019 −0.0104 −0.0170 | 0.56 | 2.416 | 25 |
| 17 | Cl 11 | 0.0130 0.0152 −0.0000 | 0.79 | 3.408 | 28 |
| 18 | Cl 11 | 0.0124 −0.0062 0.0144 | 0.66 | 3.852 | 23 |
| 19 | Cl 13 | 0.0019 −0.0104 −0.0170 | 0.69 | 2.996 | 22 |
| 20 | Cl 13 | 0.0130 0.0152 −0.0000 | 0.49 | 3.531 | 27 |
| 21 | Cl 13 | 0.0124 −0.0062 0.0144 | 0.66 | 3.752 | 24 |
| 22 | Cl 15 | 0.0019 −0.0104 −0.0170 | 1.36 | 6.440 | 22 |
| 23 | Cl 15 | 0.0130 0.0152 −0.0000 | 0.67 | 4.176 | 26 |
| 24 | Cl 15 | 0.0124 −0.0062 0.0144 | 0.76 | 4.295 | 23 |
| 25 | Mn 33 | 0.0019 −0.0104 −0.0170 | 1.15 | 5.968 | 25 |
| 26 | Mn 33 | 0.0130 0.0152 −0.0000 | 1.31 | 6.163 | 22 |
| 27 | Mn 33 | 0.0124 −0.0062 0.0144 | 0.85 | 5.572 | 27 |
| 28 | Sr 37 | 0.0019 −0.0104 −0.0170 | 0.92 | 4.609 | 26 |
| 29 | Sr 37 | 0.0130 0.0152 −0.0000 | 0.58 | 4.242 | 26 |
| 30 | Sr 37 | 0.0124 −0.0062 0.0144 | 0.90 | 3.226 | 26 |
| 31 | Sr 39 | 0.0019 −0.0104 −0.0170 | 1.05 | 5.900 | 23 |
| 32 | Sr 39 | 0.0130 0.0152 −0.0000 | 0.78 | 3.600 | 26 |
| 33 | Sr 39 | 0.0124 −0.0062 0.0144 | 0.94 | 4.315 | 25 |
| 34 | Sr 41 | 0.0019 −0.0104 −0.0170 | 0.90 | 4.956 | 26 |
| 35 | Sr 41 | 0.0130 0.0152 −0.0000 | 0.89 | 3.673 | 26 |
| 36 | Sr 41 | 0.0124 −0.0062 0.0144 | 0.98 | 4.510 | 27 |
| 37 | Cl 1 | −0.0019 0.0104 0.0170 | 1.09 | 5.774 | 26 |
| 38 | Cl 1 | −0.0130 −0.0152 0.0000 | 0.53 | 2.820 | 26 |
| 39 | Cl 1 | −0.0124 0.0062 −0.0144 | 0.84 | 3.223 | 26 |
| 40 | Cl 3 | −0.0019 0.0104 0.0170 | 0.35 | 3.005 | 26 |
| 41 | Cl 3 | −0.0130 −0.0152 0.0000 | 1.04 | 3.665 | 24 |
| 42 | Cl 3 | −0.0124 0.0062 −0.0144 | 0.60 | 3.372 | 26 |
| 43 | Cl 5 | −0.0019 0.0104 0.0170 | 0.70 | 2.730 | 26 |
| 44 | Cl 5 | −0.0130 −0.0152 0.0000 | 0.79 | 3.741 | 26 |
| 45 | Cl 5 | −0.0124 0.0062 −0.0144 | 0.73 | 4.278 | 28 |
| 46 | Cl 7 | −0.0019 0.0104 0.0170 | 0.61 | 2.916 | 26 |
| 47 | Cl 7 | −0.0130 −0.0152 0.0000 | 0.55 | 3.600 | 23 |
| 48 | Cl 7 | −0.0124 0.0062 −0.0144 | 0.68 | 2.954 | 24 |
| 49 | Cl 9 | −0.0019 0.0104 0.0170 | 0.95 | 3.798 | 25 |
| 50 | Cl 9 | −0.0130 −0.0152 0.0000 | 0.49 | 3.662 | 23 |
| 51 | Cl 9 | −0.0124 0.0062 −0.0144 | 0.72 | 3.581 | 26 |
| 52 | Cl 11 | −0.0019 0.0104 0.0170 | 0.36 | 2.384 | 23 |
| 53 | Cl 11 | −0.0130 −0.0152 0.0000 | 0.56 | 3.578 | 24 |
| 54 | Cl 11 | −0.0124 0.0062 −0.0144 | 0.83 | 3.733 | 25 |
| 55 | Cl 13 | −0.0019 0.0104 0.0170 | 0.48 | 2.939 | 23 |
| 56 | Cl 13 | −0.0130 −0.0152 0.0000 | 0.88 | 3.512 | 23 |
| 57 | Cl 13 | −0.0124 0.0062 −0.0144 | 0.82 | 3.865 | 27 |
| 58 | Cl 15 | −0.0019 0.0104 0.0170 | 1.15 | 6.333 | 27 |
| 59 | Cl 15 | −0.0130 −0.0152 0.0000 | 0.94 | 4.132 | 26 |
| 60 | Cl 15 | −0.0124 0.0062 −0.0144 | 0.92 | 4.301 | 27 |
| 61 | Mn 33 | −0.0019 0.0104 0.0170 | 1.13 | 5.699 | 27 |
| 62 | Mn 33 | −0.0130 −0.0152 0.0000 | 1.15 | 6.212 | 27 |
| 63 | Mn 33 | −0.0124 0.0062 −0.0144 | 1.17 | 5.060 | 27 |
| 64 | Sr 37 | −0.0019 0.0104 0.0170 | 0.89 | 4.631 | 27 |
| 65 | Sr 37 | −0.0130 −0.0152 0.0000 | 1.06 | 4.198 | 27 |
| 66 | Sr 37 | −0.0124 0.0062 −0.0144 | 0.34 | 3.265 | 26 |
| 67 | Sr 39 | −0.0019 0.0104 0.0170 | 1.26 | 5.835 | 27 |
| 68 | Sr 39 | −0.0130 −0.0152 0.0000 | 0.63 | 3.672 | 23 |
| 69 | Sr 39 | −0.0124 0.0062 −0.0144 | 0.71 | 4.163 | 28 |
| 70 | Sr 41 | −0.0019 0.0104 0.0170 | 1.04 | 4.958 | 26 |
| 71 | Sr 41 | −0.0130 −0.0152 0.0000 | 0.52 | 3.633 | 25 |
| 72 | Sr 41 | −0.0124 0.0062 −0.0144 | 0.78 | 4.532 | 25 |

## The run that the report quotes

```
DAV:  16    -0.606643832998E+03   -0.21497E-02   -0.67920E-03  1800   0.711E-01    0.447E-01
DAV:  17    -0.606645305781E+03   -0.14728E-02   -0.15014E-03  1872   0.480E-01    0.211E-01
DAV:  18    -0.606645530890E+03   -0.22511E-03   -0.10491E-03  1776   0.265E-01    0.105E-01
DAV:  19    -0.606645344532E+03    0.18636E-03   -0.17264E-04  1824   0.146E-01    0.706E-02
DAV:  20    -0.606645166303E+03    0.17823E-03   -0.99891E-05  1592   0.137E-01    0.393E-02
DAV:  21    -0.606645123968E+03    0.42335E-04   -0.36946E-05  1520   0.425E-02    0.254E-02
DAV:  22    -0.606645124197E+03   -0.22895E-06   -0.55676E-06   968   0.184E-02
   1 F= -.60664512E+03 E0= -.60664512E+03  d E =-.381678E-24  mag=    19.9996
```

```
  FREE ENERGIE OF THE ION-ELECTRON SYSTEM (eV)
  ---------------------------------------------------
  free  energy   TOTEN  =      -606.64512420 eV

  energy  without entropy=     -606.64512420  energy(sigma->0) =     -606.64512420
 POSITION                                       TOTAL-FORCE (eV/Angst)
 -----------------------------------------------------------------------------------
      9.46460     -5.38133      0.50970         0.007043     -0.013030     -0.001407
      9.08731      3.52255      0.51727         0.005704     -0.008507      0.003726
      8.41075      3.38711     -2.91635         0.004949      0.017331      0.002078
      7.83486     -0.28246      5.63905         0.011532      0.012883     -0.000225
      3.90590     -4.65219     -2.27692         0.001155      0.000984     -0.010314
     10.91411      0.57355      6.27085        -0.000766     -0.006419     -0.013306
      2.24267     -2.46112     -4.57228        -0.003847     -0.026752      0.007141
      9.25089      2.76462      3.97549        -0.001059     -0.013597      0.005541
      6.06661     -6.92033     -1.21654        -0.000834     -0.017894     -0.002347
      5.68932      1.98356     -1.20897        -0.004479     -0.019210     -0.004040
      7.57275      0.29291      1.71018        -0.004488     -0.004025      0.009262
      8.14864      3.96248     -6.84521        -0.004589     -0.004901      0.008555
      3.83999      1.11477      1.47831         0.005288      0.006491     -0.000704
     11.80140      1.10619      1.46312         0.006668      0.006705      0.002993
     10.37344     -2.74157      4.63096         0.006431      0.063067      0.123197
     10.94744      0.93838     -3.90745         0.005895      0.006402      0.006326
      4.97538     -0.95553      3.87706        -0.005756     -0.005922     -0.005998
      5.55127      2.71404     -4.67834        -0.006972     -0.004345     -0.001377
      7.77418     -3.97963      6.81482         0.009370      0.008164     -0.010167
      8.35007     -0.31006     -1.74057         0.004129      0.004520     -0.009116
      4.12142     -1.12334     -1.49351        -0.009433     -0.000611     -0.005659
     12.08282     -1.13191     -1.50870        -0.006190     -0.006447     -0.003530
     10.23350     -2.00071      1.17858         0.001236      0.023638     -0.011833
      9.85620      6.90318      1.18615         0.001368      0.018249      0.001312
      6.67193     -2.78177     -4.00588         0.001700      0.011870     -0.004505
     13.68014      2.44397      4.54189         0.000582      0.012151     -0.004346
      8.08795      0.26531     -5.66944        -0.004482     -0.017769     -0.001283
      7.51206     -3.40426      2.88596        -0.019136     -0.017891     -0.004815
      5.00870     -0.59070     -6.30124         0.014054     -0.007540     -0.000335
     12.01691      4.63504      2.24653        -0.002240     -0.001120      0.010678
      6.83551     -3.53970     -0.54766        -0.005900      0.008215     -0.004961
      6.45821      5.36418     -0.54009        -0.005489      0.008235     -0.004894
      6.38162     -4.83252     -2.64544         0.002836     -0.007909      0.005704
      6.00432      4.07137     -2.63787         0.008682     -0.007207      0.003757
      9.91849     -4.08852      2.60748        -0.012230     -0.015337     -0.041944
      9.54120      4.81537      2.61505        -0.005354      0.008834     -0.005366
      6.33854      2.88008      1.61565        -0.003657      0.019575     -0.007827
      6.71583     -6.02380      1.60808        -0.000871      0.018576     -0.008233
     10.52308      1.55250     -1.12868        -0.003487     -0.004226     -0.005595
      2.56167      1.56108     -1.11348         0.001513     -0.010897     -0.038535
      2.90606     -5.27337     -5.10513        -0.009603     -0.002993     -0.001207
      9.91428     -0.04763      3.44264        -0.008075     -0.009016     -0.007750
      6.00853      0.03048     -3.47303         0.010962      0.001795     -0.003430
     13.01675      5.25622      5.07474         0.008165      0.005094     -0.000191
     13.36114     -1.57822      1.08309         0.000700      0.001267      0.006570
      5.39974     -1.56965      1.09829         0.005093      0.002157      0.008001
      9.20698      6.00666     -1.63847         0.002350     -0.018715      0.007357
      9.58428     -2.89723     -1.64604         0.001532     -0.013922      0.013041
 -----------------------------------------------------------------------------------
    total drift:                                0.000162     -0.000531     -0.000352
```

## Frequencies at the wave vectors that the supercell holds, in THz

(0.500, 0.500, 0.500): 1.27 1.38 1.43 1.68 1.79 1.84 1.88 2.03 2.08 2.22 2.24 2.28 2.31 2.38 2.57 2.72 2.78 2.89 3.02 3.12 3.21 3.22 3.25 3.31 3.40 3.40 3.51 3.61 3.68 3.78 3.83 3.88 3.94 4.06 4.10 4.15 4.27 4.31 4.36 4.43 4.67 4.69 4.79 4.83 4.86 4.99 5.04 5.11 5.21 5.28 5.32 5.44 5.45 5.51 5.56 5.60 5.78 6.05 6.21 6.29 6.44 6.47 6.67 6.82 7.09 7.17 7.29 7.37 7.82 7.87 8.20 8.21

Further known sources of error: the phonons' missing dipole–dipole term.
